# A search for the first reaction for S2: Zr5Po4F12

Its self-consistent runs, the preliminary ones and those for corrections included. Energies and band edges depend on the program, functional, cutoff and k-points. VASP's pressures are less well converged than its energies
| Program | Functional | Cutoff (eV) | Cell | Å³/atom | k-points | Energy (eV) | Pressure (GPa) | Largest force (eV/Å) |
| --- | --- | --- | --- | --- | --- | --- | --- | --- |
| VASP | r2scan+rvv10 (spin) | 500 | Zr4F16 | 12.027 | 11 | −224.07133 |  | 0.0439 |
| VASP | r2scan+rvv10 | 600 | Zr4F16 | 11.858 | 6 | −224.08646 | −0.092 | 0.0165 |
| VASP | r2scan+rvv10 | 600 | Zr4F16 | 11.858 | 32 | −224.08628 | −0.094 | 0.0166 |
| VASP | r2scan+rvv10 (spin) | 500 | Zr1Po2 | 33.777 | 12 | −144.16576 |  | 0.0317 |
| VASP | r2scan+rvv10 | 600 | Zr1Po2 | 33.098 | 13 | −144.24980 | −0.021 | 0.0007 |
| VASP | r2scan+rvv10 (spin) | 500 | Zr1Po2 | 33.098 | 38 | −144.20401 |  | 0.0069 |
| VASP | r2scan+rvv10 | 500 | Zr1Po2 | 33.098 | 38 | −144.20401 |  | 0.0062 |
| VASP | r2scan+rvv10 | 600 | Zr1Po2 | 33.098 | 147 | −144.23696 | 0.163 | 0.0034 |
| VASP | r2scan+rvv10 (spin) | 500 | Sr4Ti3O10 | 12.629 | 6 | −239.85817 |  | 0.1209 |
| VASP | r2scan+rvv10 | 600 | Sr4Ti3O10 | 12.515 | 6 | −239.90950 | 0.062 | 0.0110 |
| VASP | r2scan+rvv10 | 600 | Sr4Ti3O10 | 12.515 | 21 | −239.91448 | 0.043 | 0.0130 |
| VASP | r2scan+rvv10 (spin) | 500 | Sr3Ti6O15 | 12.207 | 9 | −317.57093 |  | 0.1119 |
| VASP | r2scan+rvv10 | 600 | Sr3Ti6O15 | 12.085 | 6 | −317.65972 | 0.056 | 0.0210 |
| VASP | r2scan+rvv10 | 600 | Sr3Ti6O15 | 12.085 | 29 | −317.66155 | 0.043 | 0.0216 |
| VASP | r2scan+rvv10 (spin) | 500 | Sr2Ti2O6 | 11.924 | 12 | −138.81966 |  | 0.0113 |
| VASP | r2scan+rvv10 | 600 | Sr2Ti2O6 | 11.824 | 6 | −138.82497 | 0.016 | 0.0024 |
| VASP | r2scan+rvv10 | 600 | Sr2Ti2O6 | 11.824 | 27 | −138.84486 | −0.047 | 0.0079 |
| VASP | r2scan+rvv10 (spin) | 500 | Sr1Ti1O3 | 11.953 | 10 | −69.40312 |  | 0.0000 |
| VASP | r2scan+rvv10 | 600 | Sr1Ti1O3 | 11.838 | 8 | −69.41025 | 0.042 | 0.0000 |
| VASP | r2scan+rvv10 | 600 | Sr1Ti1O3 | 11.838 | 28 | −69.42068 | −0.004 | 0.0000 |
| VASP | r2scan+rvv10 (spin) | 500 | Sr4Ti4O12 | 11.917 | 10 | −277.63414 |  | 0.0083 |
| VASP | r2scan+rvv10 | 600 | Sr4Ti4O12 | 11.824 | 8 | −277.65443 | 0.029 | 0.0086 |
| VASP | r2scan+rvv10 | 600 | Sr4Ti4O12 | 11.824 | 26 | −277.68854 | 0.001 | 0.0086 |
| VASP | r2scan+rvv10 (spin) | 500 | Ti1Po2 | 31.001 | 12 | −134.11180 |  | 0.2089 |
| VASP | r2scan+rvv10 (spin) | 600 | Ti1Po2 | 29.977 | 24 | −134.16582 | 0.050 | 0.0143 |
| VASP | r2scan+rvv10 | 500 | Ti1Po2 | 29.977 | 40 | −134.15217 |  | 0.0261 |
| VASP | r2scan+rvv10 (spin) | 500 | Ti1Po2 | 29.977 | 40 | −134.15481 |  | 0.0441 |
| VASP | r2scan+rvv10 (spin) | 500 | Ti2Po4 | 29.977 | 78 | −268.30090 |  | 0.0517 |
| VASP | r2scan+rvv10 (spin) | 500 | Ti1Po2 | 29.977 | 65 | −134.15346 |  | 0.0545 |
| VASP | r2scan+rvv10 (spin) | 500 | Ti2Po4 | 29.977 | 25 | −268.31011 |  | 0.0458 |
| VASP | r2scan+rvv10 (spin) | 500 | Ti1Po2 | 29.977 | 50 | −134.15431 |  | 0.0485 |
| VASP | r2scan+rvv10 (spin) | 600 | Ti1Po2 | 29.977 | 161 | −134.17228 | 0.051 | 0.0524 |
| VASP | r2scan+rvv10 (spin) | 600 | Ti1Po2 | 29.977 | 161 | −134.17227 | 0.050 | 0.0534 |
| VASP | r2scan+rvv10 (spin) | 500 | Sr2Zr2F12 | 13.744 | 8 | −188.77123 |  | 0.0669 |
| VASP | r2scan+rvv10 | 600 | Sr2Zr2F12 | 13.601 | 7 | −188.76344 | −0.010 | 0.0063 |
| VASP | r2scan+rvv10 | 600 | Sr2Zr2F12 | 13.601 | 24 | −188.76422 | −0.021 | 0.0065 |
| VASP | r2scan+rvv10 (spin) | 500 | Zr6Sr2O8F12 | 11.650 | 3 | −378.55157 |  | 0.0643 |
| VASP | r2scan+rvv10 | 600 | Zr6Sr2O8F12 | 11.551 | 3 | −378.60465 | 0.037 | 0.0052 |
| VASP | r2scan+rvv10 | 600 | Zr6Sr2O8F12 | 11.551 | 8 | −378.61041 | 0.029 | 0.0098 |
| VASP | r2scan+rvv10 (spin) | 500 | Zr12Sr2O4F44 | 11.860 | 6 | −732.50572 |  | 0.2853 |
| VASP | r2scan+rvv10 | 600 | Zr12Sr2O4F44 | 11.719 | 6 | −732.63756 | −0.035 | 0.0100 |
| VASP | r2scan+rvv10 | 600 | Zr12Sr2O4F44 | 11.719 | 8 | −732.63736 | −0.000 | 0.0100 |
| VASP | r2scan+rvv10 (spin) | 500 | Ti1Po2 | 44.164 | 14 | −133.89505 |  | 0.1376 |
| VASP | r2scan+rvv10 (spin) | 600 | Ti1Po2 | 29.874 | 23 | −134.18269 | 0.007 | 0.0022 |
| VASP | r2scan+rvv10 (spin) | 600 | Ti1Po2 | 29.962 | 34 | −134.16832 | −0.045 | 0.0064 |
| VASP | r2scan+rvv10 | 500 | Ti1Po2 | 29.962 | 78 | −134.15086 |  | 0.0150 |
| VASP | r2scan+rvv10 (spin) | 500 | Ti1Po2 | 29.962 | 78 | −134.15376 |  | 0.0332 |
| VASP | r2scan+rvv10 (spin) | 500 | Ti2Po4 | 29.962 | 46 | −268.30170 |  | 0.0299 |
| VASP | r2scan+rvv10 (spin) | 500 | Ti2Po4 | 29.962 | 68 | −268.30148 |  | 0.0254 |
| VASP | r2scan+rvv10 | 600 | Ti1Po2 | 29.961 | 34 | −134.16706 | −0.109 | 0.0258 |
| VASP | r2scan+rvv10 (spin) | 600 | Ti1Po2 | 29.962 | 321 | −134.17324 | −0.030 | 0.0297 |
| VASP | r2scan+rvv10 (spin) | 600 | Ti1Po2 | 29.962 | 321 | −134.17324 | −0.030 | 0.0300 |
| VASP | r2scan+rvv10 | 600 | Ti1Po2 | 29.961 | 352 | −134.17297 | −0.080 | 0.0207 |
| VASP | r2scan+rvv10 (spin) | 500 | Sr10Zr6F44 | 13.563 | 5 | −719.47241 |  | 0.1371 |
| VASP | r2scan+rvv10 | 600 | Sr10Zr6F44 | 13.284 | 4 | −719.46684 | −0.004 | 0.0228 |
| VASP | r2scan+rvv10 | 600 | Sr10Zr6F44 | 13.284 | 10 | −719.46751 | −0.010 | 0.0240 |
| VASP | r2scan+rvv10 (spin) | 500 | Po2O2Zr2 | 21.514 | 10 | −191.26541 |  | 0.9870 |
| VASP | r2scan+rvv10 | 600 | Po2O2Zr2 | 21.148 | 10 | −191.37459 | 0.187 | 0.0349 |
| VASP | r2scan+rvv10 | 600 | Po2O2Zr2 | 21.148 | 26 | −191.39379 | 0.140 | 0.0464 |
| VASP | r2scan+rvv10 (spin) | 500 | Zr1Ti2Po6 | 31.993 | 7 | −412.44277 |  | 0.0768 |
| VASP | r2scan+rvv10 (spin) | 600 | Zr1Ti2Po6 | 31.000 | 10 | −412.57967 | −0.029 | 0.0091 |
| VASP | r2scan+rvv10 | 500 | Zr1Ti2Po6 | 31.000 | 19 | −412.42772 |  | 0.0315 |
| VASP | r2scan+rvv10 (spin) | 500 | Zr1Ti2Po6 | 31.000 | 19 | −412.42772 |  | 0.0309 |
| VASP | r2scan+rvv10 (spin) | 500 | Zr1Ti2Po6 | 31.000 | 19 | −412.42772 |  | 0.0311 |
| VASP | r2scan+rvv10 (spin) | 500 | Zr1Ti2Po6 | 31.000 | 19 | −412.42772 |  | 0.0279 |
| VASP | r2scan+rvv10 (spin) | 500 | Zr2Ti4Po12 | 31.000 | 12 | −824.85495 |  | 0.0293 |
| VASP | r2scan+rvv10 (spin) | 500 | Zr1Ti2Po6 | 31.000 | 24 | −412.42705 |  | 0.0292 |
| VASP | r2scan+rvv10 (spin) | 500 | Zr1Ti2Po6 | 31.000 | 24 | −412.42705 |  | 0.0298 |
| VASP | r2scan+rvv10 (spin) | 600 | Zr1Ti2Po6 | 31.000 | 33 | −412.49729 | 0.075 | 0.0093 |
| VASP | r2scan+rvv10 (spin) | 600 | Zr1Ti2Po6 | 31.000 | 33 | −412.49729 | 0.075 | 0.0089 |
| VASP | r2scan+rvv10 (spin) | 500 | Zr2Ti1Po6 | 33.094 | 9 | −422.46166 |  | 0.3382 |
| VASP | r2scan+rvv10 (spin) | 600 | Zr2Ti1Po6 | 32.299 | 13 | −422.52369 | −0.029 | 0.0143 |
| VASP | r2scan+rvv10 | 500 | Zr2Ti1Po6 | 32.299 | 33 | −422.46800 |  | 0.0260 |
| VASP | r2scan+rvv10 (spin) | 500 | Zr2Ti1Po6 | 32.299 | 33 | −422.46861 |  | 0.0325 |
| VASP | r2scan+rvv10 (spin) | 500 | Zr2Ti1Po6 | 32.299 | 33 | −422.46909 |  | 0.0251 |
| VASP | r2scan+rvv10 (spin) | 500 | Zr4Ti2Po12 | 32.299 | 26 | −844.95405 |  | 0.0322 |
| VASP | r2scan+rvv10 (spin) | 500 | Zr2Ti1Po6 | 32.299 | 34 | −422.47681 |  | 0.0332 |
| VASP | r2scan+rvv10 (spin) | 500 | Zr2Ti1Po6 | 32.299 | 34 | −422.47721 |  | 0.0337 |
| VASP | r2scan+rvv10 (spin) | 600 | Zr2Ti1Po6 | 32.299 | 56 | −422.55934 | −0.111 | 0.0242 |
| VASP | r2scan+rvv10 (spin) | 600 | Zr2Ti1Po6 | 32.299 | 56 | −422.55946 | −0.110 | 0.0246 |
| VASP | r2scan+rvv10 (spin) | 500 | Zr1Ti3Po8 | 32.645 | 7 | −546.36882 |  | 0.0965 |
| VASP | r2scan+rvv10 | 600 | Zr1Ti3Po8 | 31.390 | 7 | −546.53923 | −0.003 | 0.0162 |
| VASP | r2scan+rvv10 | 600 | Zr1Ti3Po8 | 31.390 | 24 | −546.51213 | −0.027 | 0.0235 |
| VASP | r2scan+rvv10 (spin) | 500 | Zr1Ti3Po8 | 31.390 | 24 | −546.41655 |  | 0.0289 |
| VASP | r2scan+rvv10 | 500 | Zr1Ti3Po8 | 31.390 | 24 | −546.41092 |  | 0.0294 |
| VASP | r2scan+rvv10 (spin) | 600 | Zr1Ti3Po8 | 31.458 | 9 | −546.67460 | −0.010 | 0.0063 |
| VASP | r2scan+rvv10 (spin) | 600 | Zr1Ti3Po8 | 31.436 | 9 | −546.67465 | 0.008 | 0.0065 |
| VASP | r2scan+rvv10 | 600 | Zr1Ti3Po8 | 31.390 | 39 | −546.52171 | −0.047 | 0.0387 |
| VASP | r2scan+rvv10 | 600 | Zr1Ti3Po8 | 31.407 | 39 | −546.55374 | −0.022 | 0.0296 |
| VASP | r2scan+rvv10 (spin) | 500 | Zr1Ti1Po4 | 32.523 | 12 | −278.32175 |  | 0.1268 |
| VASP | r2scan+rvv10 (spin) | 600 | Zr1Ti1Po4 | 31.543 | 18 | −278.36579 | −0.054 | 0.0148 |
| VASP | r2scan+rvv10 (spin) | 600 | Zr1Ti1Po4 | 31.549 | 18 | −278.36581 | −0.051 | 0.0141 |
| VASP | r2scan+rvv10 (spin) | 500 | Zr1Ti1Po4 | 31.543 | 46 | −278.28484 |  | 0.0109 |
| VASP | r2scan+rvv10 | 500 | Zr1Ti1Po4 | 31.543 | 46 | −278.28386 |  | 0.0172 |
| VASP | r2scan+rvv10 (spin) | 600 | Zr1Ti1Po4 | 31.543 | 72 | −278.33886 | 0.002 | 0.0093 |
| VASP | r2scan+rvv10 (spin) | 500 | Ti2Po4 | 45.358 | 9 | −267.91259 |  | 0.1642 |
| VASP | r2scan+rvv10 (spin) | 600 | Ti2Po4 | 31.190 | 12 | −268.33784 | 0.045 | 0.1478 |
| VASP | r2scan+rvv10 (spin) | 600 | Ti2Po4 | 30.240 | 16 | −268.34882 | −0.006 | 0.0106 |
| VASP | r2scan+rvv10 (spin) | 600 | Ti2Po4 | 30.255 | 16 | −268.34878 | 0.046 | 0.0080 |
| VASP | r2scan+rvv10 (spin) | 500 | Ti2Po4 | 30.240 | 42 | −268.28280 |  | 0.0452 |
| VASP | r2scan+rvv10 | 500 | Ti2Po4 | 30.240 | 42 | −268.27397 |  | 0.0367 |
| VASP | r2scan+rvv10 (spin) | 600 | Ti2Po4 | 30.227 | 16 | −268.34868 | 0.019 | 0.0150 |
| VASP | r2scan+rvv10 (spin) | 600 | Ti2Po4 | 30.229 | 16 | −268.34864 | 0.044 | 0.0191 |
| VASP | r2scan+rvv10 | 600 | Ti2Po4 | 30.240 | 86 | −268.33060 | 0.010 | 0.0449 |
| VASP | r2scan+rvv10 (spin) | 500 | Zr3Ti1Po8 | 34.117 | 7 | −566.51281 |  | 0.0561 |
| VASP | r2scan+rvv10 | 600 | Zr3Ti1Po8 | 33.141 | 9 | −566.77226 | 0.002 | 0.0101 |
| VASP | r2scan+rvv10 (spin) | 500 | Zr3Ti1Po8 | 33.141 | 23 | −566.53097 |  | 0.0386 |
| VASP | r2scan+rvv10 | 500 | Zr3Ti1Po8 | 33.141 | 23 | −566.53097 |  | 0.0389 |
| VASP | r2scan+rvv10 | 600 | Zr3Ti1Po8 | 33.141 | 37 | −566.64443 | 0.111 | 0.0381 |
| VASP | r2scan+rvv10 (spin) | 500 | Ti5Po8 | 28.935 | 7 | −551.87135 |  | 0.3802 |
| VASP | r2scan+rvv10 (spin) | 600 | Ti5Po8 | 28.260 | 9 | −551.99584 | −0.004 | 0.0187 |
| VASP | r2scan+rvv10 (spin) | 600 | Ti5Po8 | 28.240 | 9 | −551.99566 | −0.000 | 0.0177 |
| VASP | r2scan+rvv10 | 500 | Ti5Po8 | 28.260 | 24 | −551.59293 |  | 0.1597 |
| VASP | r2scan+rvv10 (spin) | 500 | Ti5Po8 | 28.260 | 24 | −551.88978 |  | 0.0574 |
| VASP | r2scan+rvv10 (spin) | 500 | Ti5Po8 | 28.260 | 24 | −551.88979 |  | 0.0570 |
| VASP | r2scan+rvv10 (spin) | 500 | Ti5Po8 | 28.260 | 36 | −551.70036 |  | 0.1830 |
| VASP | r2scan+rvv10 (spin) | 500 | Ti5Po8 | 28.260 | 24 | −551.88978 |  | 0.0583 |
| VASP | r2scan+rvv10 (spin) | 500 | Ti5Po8 | 28.260 | 24 | −551.88978 |  | 0.0581 |
| VASP | r2scan+rvv10 (spin) | 500 | Ti10Po16 | 28.260 | 14 | −1103.76165 |  | 0.0434 |
| VASP | r2scan+rvv10 (spin) | 500 | Ti5Po8 | 28.260 | 23 | −551.89545 |  | 0.0650 |
| VASP | r2scan+rvv10 (spin) | 600 | Ti5Po8 | 28.260 | 39 | −552.00157 | 0.096 | 0.0624 |
| VASP | r2scan+rvv10 (spin) | 500 | Zr2Po6 | 34.683 | 8 | −405.79251 |  | 0.8354 |
| VASP | r2scan+rvv10 | 600 | Zr2Po6 | 32.297 | 14 | −406.23705 | 0.005 | 0.0249 |
| VASP | r2scan+rvv10 | 600 | Zr2Po6 | 32.297 | 56 | −406.16146 | 0.019 | 0.1702 |
| VASP | r2scan+rvv10 | 600 | Zr2Po6 | 32.398 | 56 | −406.17426 | −0.063 | 0.0186 |
| VASP | r2scan+rvv10 (spin) | 500 | Zr2Ti2Po6 | 29.589 | 8 | −437.48088 |  | 0.2667 |
| VASP | r2scan+rvv10 (spin) | 600 | Zr2Ti2Po6 | 29.234 | 12 | −437.67917 | 0.011 | 0.0144 |
| VASP | r2scan+rvv10 | 500 | Zr2Ti2Po6 | 29.234 | 28 | −437.38635 |  | 0.3861 |
| VASP | r2scan+rvv10 (spin) | 500 | Zr2Ti2Po6 | 29.234 | 28 | −437.56944 |  | 0.0618 |
| VASP | r2scan+rvv10 (spin) | 500 | Zr2Ti2Po6 | 29.234 | 28 | −437.39438 |  | 0.3945 |
| VASP | r2scan+rvv10 (spin) | 500 | Zr4Ti4Po12 | 29.234 | 18 | −875.16616 |  | 0.0709 |
| VASP | r2scan+rvv10 (spin) | 500 | Zr2Ti2Po6 | 29.234 | 33 | −437.56900 |  | 0.0582 |
| VASP | r2scan+rvv10 (spin) | 500 | Zr4Ti4Po12 | 29.234 | 26 | −874.88618 |  | 0.2088 |
| VASP | r2scan+rvv10 (spin) | 500 | Zr2Ti2Po6 | 29.234 | 33 | −437.56725 |  | 0.0622 |
| VASP | r2scan+rvv10 (spin) | 600 | Zr4Ti4Po12 | 29.234 | 28 | −875.37314 | 0.101 | 0.0803 |
